# Thermal expansion and heat capacity: MoXeO3, polymorph S112

The nominal charges in MoXeO3 are Mo +4, Xe +2 and O -2.

The phonons here are calculated in the learned interatomic potential that was used for the structure search.

## Polymorph S112

The structure (P1, 30 atoms) was taken from DFT and relaxed again in the learned potential, since phonons need a structure at rest in the forces that are used. Its volume went from 25.518 to 25.658 Å³ per atom, a change of 0.5%, and the furthest that an atom moved within the cell was 0.063 Å. The conventional cell is then a = 5.380, b = 8.340 and c = 17.831 Å, with α = 88.4°, β = 84.5° and γ = 75.1°.

The force constants come from moving each of the 30 atoms of the primitive cell by ±0.02 Å along three axes, in a supercell of 1440 atoms. On a mesh of 14×10×4 wave vectors, which avoids Γ, the frequencies reach 30.97 THz and average 10.04 THz. As interpolated, the lowest is imaginary, at 0.64i THz, and the 0.04% of the modes that are imaginary or under 0.1 THz are left out of every sum.

The softest interpolated modes were calculated again in supercells that hold their wave vectors, which are given in the conventional cell's reciprocal axes.

| q | Atoms in the supercell | Lowest mode as interpolated (THz) | Calculated directly (THz) |
| --- | --- | --- | --- |
| (−1/10, −1/6, 2/15) | 900 | 0.67i | 0.22 |
| (1/8, 1/4, −3/8) | 240 | 0.58i | 0.25 |

The harmonic modes give the following.

| T (K) | Heat capacity at a fixed cell (J/(K mol of atoms)) | Vibrational entropy (J/(K mol of atoms)) |
| --- | --- | --- |
| 50 | 7.31 | 8.69 |
| 100 | 11.37 | 15.07 |
| 150 | 14.37 | 20.28 |
| 200 | 16.51 | 24.73 |
| 250 | 18.10 | 28.59 |
| 300 | 19.33 | 32.00 |
| 350 | 20.29 | 35.06 |
| 400 | 21.05 | 37.82 |
| 450 | 21.66 | 40.34 |
| 500 | 22.15 | 42.65 |
| 600 | 22.86 | 46.75 |
| 700 | 23.34 | 50.31 |
| 800 | 23.67 | 53.45 |
| 900 | 23.92 | 56.25 |
| 1000 | 24.10 | 58.78 |

As a test, six supercells were drawn from the harmonic phonons' own distribution of displacements, with zero-point motion. This is the rms force that the harmonic constants miss in them, as a share of the whole, at the first of 100, 300 and 600 K where it passes 40%. The test's supercell is smaller than the phonons', and has harmonic constants of its own. A large share need not shift an element's mean frequency much.

| T (K) | All atoms of S112 | O | Mo | Xe |
| --- | --- | --- | --- | --- |
| 100 | 18% | 17% | 19% | 53% |
| 600 | 48% | 42% | 41% | 95% |

Polymorph S112's thermal expansion couldn't be calculated. To first order, warming to 300 K would strain it by 1.5% in the mean and 5.9% along one direction, and that theory is used only up to 1.7% and 3%. On the 14×10×4 mesh that gives the expansion, which can miss softer modes between its points, its lowest interpolated branch reaches 0.64i THz, and so soft a branch can make the strains from warming far too large. With the force constants interpolated between the supercell's own wave vectors, S112 has imaginary modes down to 0.67i THz, which are left out of any sum that meets them. At q = (−1/10, −1/6, 2/15) in the conventional cell's reciprocal axes, interpolation gives 0.67i THz, and a supercell that holds that wave vector gives 0.22 THz. So that mode is an artefact of the interpolation. False softness tends to overstate the atoms' thermal motion, and makes other values that hang on the lowest modes less sure. In S112 48% of the rms force at 600 K isn't harmonic, so its values at that temperature and above are rough. For Xe in S112 53% of the rms force isn't harmonic at 100 K, so that element's motion is rough from there. No separate long-range electric term is added to the phonons, so the splitting of longitudinal from transverse optical modes is missing at Γ and rough near it. Values above room temperature assume that the phase survives.
